# Searches of neighbouring compositions: Ga2Ir3Pb3O12

DFT here is VASP in r²SCAN+rVV10. “The potential” is a learned interatomic potential.

GaIr3Pb4O14, as DFT relaxed it:
Cm; a 12.538, b 7.213, c 12.527, α 90.0, β 109.7, γ 90.0
Ga 4b 0.750 0.249 0.000
Ir 4b 0.751 0.250 0.500
Ir 2a 0.752 0.500 0.253
Ir 2a 0.001 0.500 0.501
Ir 2a 0.250 0.500 0.749
Ir 2a 0.502 0.500 0.001
Pb 4b 0.001 0.250 0.248
Pb 4b 0.006 0.250 0.758
Pb 2a 0.997 0.000 0.500
Pb 2a 0.752 0.000 0.233
Pb 2a 0.987 0.500 0.000
Pb 2a 0.249 0.000 0.754
O 2a 0.065 0.500 0.181
O 2a 0.937 0.000 0.310
O 2a 0.588 0.500 0.165
O 4b 0.087 0.296 0.462
O 4b 0.792 0.297 0.169
O 2a 0.917 0.500 0.336
O 4b 0.920 0.207 0.042
O 4b 0.711 0.706 0.336
O 2a 0.288 0.000 0.963
O 4b 0.292 0.705 0.665
O 4b 0.083 0.207 0.959
O 2a 0.210 0.000 0.538
O 4b 0.211 0.296 0.832
O 4b 0.916 0.296 0.540
O 2a 0.062 0.000 0.690
O 2a 0.939 0.500 0.820
O 2a 0.086 0.500 0.665
O 2a 0.415 0.500 0.837
O 2a 0.791 0.000 0.462
O 2a 0.719 0.000 0.040
Ga has 6 O at 1.94–2.03 Å; Ir has 6 O at 1.96–1.99 Å; Pb has 5 to 8 O at 2.14–2.62 Å.

The relaxation of GaIr3Pb4O14 on the coarser k-mesh, printed by the script:
step   energy/eV  volume/Å³  force/(eV/Å)  pressure/GPa  cycles
   1  -997.36411    521.913        0.2503         3.341      22
   2  -997.53251    531.955        0.0673         0.191      17
   3  -997.53645    532.904        0.0295        -0.018      20
   4  -997.79977    532.904        0.1951         -0.04      29
   5  -997.81692    533.298        0.0462         0.023      18
   6  -997.81746    533.439        0.0159         0.028      19

VASP's OSZICAR for GaIr3Pb4O14, on the final 4×4×2 k-mesh:
       N       E                     dE             d eps       ncg     rms          rms(c)
DAV:   1    -0.100781463718E+04   -0.10078E+04   -0.24583E+01 14744   0.263E+01    0.343E+01
DAV:   2    -0.103433368095E+04   -0.26519E+02   -0.15045E+02 15960   0.468E+01    0.160E+02
DAV:   3    -0.100998087484E+04    0.24353E+02   -0.26424E+01 15936   0.187E+01    0.544E+01
DAV:   4    -0.100148580877E+04    0.84951E+01   -0.80196E+00 16008   0.128E+01    0.251E+01
DAV:   5    -0.998535776273E+03    0.29500E+01   -0.61592E+00 15400   0.920E+00    0.103E+01
DAV:   6    -0.997839850040E+03    0.69593E+00   -0.21220E+00 15936   0.548E+00    0.747E+00
DAV:   7    -0.997934476024E+03   -0.94626E-01   -0.32489E-01 15392   0.240E+00    0.690E+00
DAV:   8    -0.997898172857E+03    0.36303E-01   -0.40165E-02 15648   0.794E-01    0.677E+00
DAV:   9    -0.997894005310E+03    0.41675E-02   -0.12454E-01 15928   0.215E+00    0.357E+00
DAV:  10    -0.997821804338E+03    0.72201E-01   -0.18428E-01 15776   0.227E+00    0.395E+00
DAV:  11    -0.997822898703E+03   -0.10944E-02   -0.40074E-02 15104   0.949E-01    0.299E+00
DAV:  12    -0.997822883940E+03    0.14763E-04   -0.52295E-03 16464   0.264E-01    0.281E+00
DAV:  13    -0.997823030576E+03   -0.14664E-03   -0.69972E-04 15184   0.118E-01    0.284E+00
DAV:  14    -0.997821168213E+03    0.18624E-02   -0.22028E-03 14304   0.279E-01    0.229E+00
DAV:  15    -0.997820119912E+03    0.10483E-02   -0.19227E-03 15416   0.250E-01    0.169E+00
DAV:  16    -0.997819673109E+03    0.44680E-03   -0.58110E-04 14752   0.139E-01    0.145E+00
DAV:  17    -0.997819561987E+03    0.11112E-03   -0.14923E-04 13960   0.675E-02    0.133E+00
DAV:  18    -0.997819467564E+03    0.94423E-04   -0.25824E-05  7688   0.333E-02    0.125E+00
DAV:  19    -0.997818833514E+03    0.63405E-03   -0.32186E-04 12832   0.138E-01    0.788E-01
DAV:  20    -0.997818669129E+03    0.16439E-03   -0.16333E-04 13792   0.667E-02    0.626E-01
DAV:  21    -0.997818696704E+03   -0.27576E-04   -0.19324E-05  7376   0.311E-02    0.643E-01
DAV:  22    -0.997818539717E+03    0.15699E-03   -0.18001E-05  6960   0.514E-02    0.504E-01
DAV:  23    -0.997818285595E+03    0.25412E-03   -0.15978E-04 12344   0.105E-01    0.224E-01
DAV:  24    -0.997818246223E+03    0.39372E-04   -0.11895E-04 11944   0.479E-02    0.165E-01
DAV:  25    -0.997818250230E+03   -0.40068E-05   -0.11465E-05  6832   0.225E-02
   1 F= -.99781825E+03 E0= -.99781802E+03  d E =-.462688E-03

Ir2PbO6, as DFT relaxed it:
P21/c; a 8.101, b 4.655, c 5.547, α 90.0, β 90.0, γ 90.0
Ir 4e 0.154 0.504 0.330
Pb 2d 0.500 0.500 0.000
O 4e 0.617 0.863 0.172
O 4e 0.241 0.809 0.537
O 4e 0.932 0.685 0.369
Ir has 6 O at 1.96–2.01 Å; Pb has 6 O at 2.15–2.29 Å.

The relaxation of Ir2PbO6 on the coarser k-mesh, printed by the script:
step   energy/eV  volume/Å³  force/(eV/Å)  pressure/GPa  cycles
   1  -408.31184    206.131        0.4632         3.013      27
   2  -408.39437    208.289        0.1553          0.02      17
   3  -408.35373    211.394        0.2536        -1.207      21
   4  -408.40889    209.338        0.0393         0.096      12
   5   -408.4101    209.213        0.0059         0.041      12

VASP's OSZICAR for Ir2PbO6, on the final 7×6×4 k-mesh:
       N       E                     dE             d eps       ncg     rms          rms(c)
DAV:   1     0.331235473525E+04    0.33124E+04   -0.10193E+05 41370   0.254E+03
DAV:   2     0.222228001187E+03   -0.30901E+04   -0.28490E+04 37461   0.115E+03
DAV:   3    -0.414789101375E+03   -0.63702E+03   -0.58908E+03 35500   0.491E+02
DAV:   4    -0.510398297915E+03   -0.95609E+02   -0.93166E+02 44695   0.236E+02
DAV:   5    -0.515998243674E+03   -0.55999E+01   -0.55037E+01 43680   0.471E+01
DAV:   6    -0.516358695966E+03   -0.36045E+00   -0.35777E+00 44000   0.110E+01    0.132E+02
DAV:   7    -0.405432251070E+03    0.11093E+03   -0.40937E+01 39800   0.399E+01    0.922E+01
DAV:   8    -0.409041656685E+03   -0.36094E+01   -0.34349E+01 46672   0.335E+01    0.635E+01
DAV:   9    -0.408611637861E+03    0.43002E+00   -0.21794E+00 43120   0.121E+01    0.482E+01
DAV:  10    -0.408087897882E+03    0.52374E+00   -0.17887E+00 44584   0.110E+01    0.148E+01
DAV:  11    -0.408400394572E+03   -0.31250E+00   -0.35432E-01 41384   0.435E+00    0.381E+00
DAV:  12    -0.408407168997E+03   -0.67744E-02   -0.88681E-02 46488   0.248E+00    0.227E+00
DAV:  13    -0.408416296245E+03   -0.91272E-02   -0.34083E-02 45224   0.129E+00    0.104E+00
DAV:  14    -0.408418258574E+03   -0.19623E-02   -0.57492E-03 43376   0.443E-01    0.704E-01
DAV:  15    -0.408422084053E+03   -0.38255E-02   -0.70362E-03 40864   0.565E-01    0.432E-01
DAV:  16    -0.408422831375E+03   -0.74732E-03   -0.87040E-04 45752   0.268E-01    0.296E-01
DAV:  17    -0.408423522734E+03   -0.69136E-03   -0.83234E-04 40512   0.166E-01    0.280E-01
DAV:  18    -0.408423768804E+03   -0.24607E-03   -0.18217E-04 43176   0.933E-02    0.186E-01
DAV:  19    -0.408424449798E+03   -0.68099E-03   -0.23442E-03 38472   0.271E-01    0.133E-01
DAV:  20    -0.408424661414E+03   -0.21162E-03   -0.28807E-04 39176   0.860E-02    0.146E-01
DAV:  21    -0.408424833637E+03   -0.17222E-03   -0.36026E-04 37568   0.982E-02    0.100E-01
DAV:  22    -0.408425025266E+03   -0.19163E-03   -0.18541E-03 39672   0.223E-01    0.142E-01
DAV:  23    -0.408425143950E+03   -0.11868E-03   -0.22583E-04 39640   0.752E-02    0.103E-01
DAV:  24    -0.408425187089E+03   -0.43139E-04   -0.35438E-04 36520   0.917E-02    0.110E-01
DAV:  25    -0.408425217550E+03   -0.30461E-04   -0.21125E-04 40832   0.679E-02    0.709E-02
DAV:  26    -0.408425231045E+03   -0.13495E-04   -0.63676E-05 35056   0.389E-02    0.383E-02
DAV:  27    -0.408425235159E+03   -0.41143E-05   -0.29457E-06 15984   0.176E-02
   1 F= -.40842524E+03 E0= -.40840825E+03  d E =-.339694E-01  mag=     0.0165

GaIr4Pb3O13, as DFT relaxed it:
P1; a 7.129, b 7.140, c 12.153, α 105.3, β 91.9, γ 119.6
Ga 0.156 0.002 0.868
Ga 0.632 0.502 0.873
Ir 0.387 0.996 0.632
Ir 0.392 0.506 0.642
Ir 0.890 0.005 0.642
Ir 0.649 0.005 0.896
Ir 0.842 0.014 0.095
Ir 0.858 0.521 0.115
Ir 0.352 0.015 0.118
Ir 0.124 0.013 0.379
Pb 0.127 0.506 0.880
Pb 0.884 0.510 0.637
Pb 0.617 0.519 0.377
Pb 0.626 0.004 0.369
Pb 0.127 0.502 0.368
Pb 0.366 0.492 0.105
O 0.266 0.670 0.589
O 0.906 0.069 0.817
O 0.676 0.082 0.595
O 0.508 0.672 0.819
O 0.678 0.674 0.597
O 0.449 0.023 0.787
O 0.517 0.336 0.692
O 0.372 0.936 0.956
O 0.104 0.925 0.685
O 0.769 0.340 0.949
O 0.100 0.335 0.680
O 0.927 0.678 0.839
O 0.351 0.328 0.914
O 0.732 0.683 0.047
O 0.354 0.096 0.287
O 0.125 0.074 0.046
O 0.948 0.691 0.286
O 0.148 0.693 0.085
O 0.958 0.093 0.291
O 0.964 0.337 0.154
O 0.892 0.933 0.472
O 0.576 0.949 0.156
O 0.293 0.337 0.473
O 0.568 0.344 0.155
O 0.298 0.948 0.470
O 0.809 0.382 0.430
Ga has 6 or 7 O at 1.93–2.29 Å; Ir has 4 to 6 O at 1.86–2.08 Å; Pb has 6 to 8 O at 2.20–2.71 Å.

The relaxation of GaIr4Pb3O13 on the coarser k-mesh, printed by the script:
step   energy/eV  volume/Å³  force/(eV/Å)  pressure/GPa  cycles
   1   -975.5975    504.005        0.2428         1.788      29
   2  -975.64676    508.646        0.0448         0.052      19
   3  -975.64771    508.943        0.0119         0.205      14
   4  -975.63739    508.943        0.0279        -0.004      32
   5  -975.63756    508.981        0.0134         0.147      17

VASP's OSZICAR for GaIr4Pb3O13, on the final 6×6×3 k-mesh:
       N       E                     dE             d eps       ncg     rms          rms(c)
DAV:   1     0.109614407357E+05    0.10961E+05   -0.19846E+05 82160   0.272E+03
DAV:   2     0.199295555937E+04   -0.89685E+04   -0.81859E+04 74540   0.119E+03
DAV:   3    -0.629093868539E+03   -0.26220E+04   -0.24202E+04 76090   0.605E+02
DAV:   4    -0.115860999174E+04   -0.52952E+03   -0.49441E+03106270   0.323E+02
DAV:   5    -0.120288223605E+04   -0.44272E+02   -0.41440E+02111560   0.975E+01
DAV:   6    -0.120580007911E+04   -0.29178E+01   -0.27686E+01113360   0.214E+01    0.189E+02
DAV:   7    -0.970291465965E+03    0.23551E+03   -0.13195E+02100390   0.402E+01    0.131E+02
DAV:   8    -0.978631258700E+03   -0.83398E+01   -0.77574E+01113510   0.346E+01    0.960E+01
DAV:   9    -0.977606690922E+03    0.10246E+01   -0.69696E+00100950   0.113E+01    0.784E+01
DAV:  10    -0.975192320166E+03    0.24144E+01   -0.85059E+00106390   0.129E+01    0.363E+01
DAV:  11    -0.975880595061E+03   -0.68827E+00   -0.37338E+00103220   0.662E+00    0.150E+01
DAV:  12    -0.975535184319E+03    0.34541E+00   -0.17300E+00 98450   0.394E+00    0.643E+00
DAV:  13    -0.975612564635E+03   -0.77380E-01   -0.27581E-01109150   0.209E+00    0.367E+00
DAV:  14    -0.975651601191E+03   -0.39037E-01   -0.73660E-02108250   0.101E+00    0.225E+00
DAV:  15    -0.975658435850E+03   -0.68347E-02   -0.37311E-02107830   0.648E-01    0.124E+00
DAV:  16    -0.975658206018E+03    0.22983E-03   -0.12936E-02107110   0.344E-01    0.847E-01
DAV:  17    -0.975659174376E+03   -0.96836E-03   -0.38512E-03106130   0.214E-01    0.603E-01
DAV:  18    -0.975659404851E+03   -0.23048E-03   -0.18556E-03108520   0.142E-01    0.415E-01
DAV:  19    -0.975659178208E+03    0.22664E-03   -0.13122E-03107620   0.138E-01    0.250E-01
DAV:  20    -0.975659144285E+03    0.33922E-04   -0.40110E-04103840   0.808E-02    0.208E-01
DAV:  21    -0.975659031099E+03    0.11319E-03   -0.18550E-04 95160   0.463E-02    0.155E-01
DAV:  22    -0.975658800600E+03    0.23050E-03   -0.12376E-04 80680   0.453E-02    0.626E-02
DAV:  23    -0.975658845644E+03   -0.45044E-04   -0.82065E-05 71200   0.344E-02    0.611E-02
DAV:  24    -0.975658792306E+03    0.53339E-04   -0.14527E-05 51090   0.210E-02    0.252E-02
DAV:  25    -0.975658784867E+03    0.74390E-05   -0.81043E-06 50440   0.186E-02
   1 F= -.97565878E+03 E0= -.97563233E+03  d E =-.529173E-01  mag=     0.8628

Ir3Pb3O11, as DFT relaxed it:
P-1; a 6.310, b 7.162, c 9.776, α 79.4, β 75.7, γ 74.1
Ir 2i 0.526 0.316 0.177
Ir 1f 0.500 0.000 0.500
Ir 2i 0.996 0.849 0.658
Ir 1h 0.500 0.500 0.500
Pb 2i 0.516 0.820 0.177
Pb 2i 0.014 0.648 0.345
Pb 1a 0.000 0.000 0.000
Pb 1c 0.000 0.500 0.000
O 2i 0.147 0.929 0.236
O 2i 0.821 0.654 0.786
O 2i 0.836 0.957 0.481
O 2i 0.173 0.623 0.556
O 2i 0.388 0.882 0.959
O 2i 0.426 0.513 0.315
O 2i 0.146 0.761 0.824
O 2i 0.906 0.737 0.131
O 2i 0.624 0.537 0.059
O 2i 0.589 0.745 0.423
O 2i 0.503 0.086 0.304
Ir has 6 O at 1.89–2.13 Å; Pb has 8 O at 2.18–2.63 Å.

The relaxation of Ir3Pb3O11 on the coarser k-mesh, printed by the script:
step   energy/eV  volume/Å³  force/(eV/Å)  pressure/GPa  cycles
   1  -810.65702    399.156        0.3668         3.148      22
   2  -810.81843     407.61        0.0583         0.205      16
   3  -810.82126    408.436        0.0269         0.053      13

VASP's OSZICAR for Ir3Pb3O11, on the final 6×5×4 k-mesh:
       N       E                     dE             d eps       ncg     rms          rms(c)
DAV:   1     0.923546704710E+04    0.92355E+04   -0.15013E+05 71080   0.285E+03
DAV:   2     0.179713818061E+04   -0.74383E+04   -0.68363E+04 65296   0.123E+03
DAV:   3    -0.479017884825E+03   -0.22762E+04   -0.21080E+04 68040   0.649E+02
DAV:   4    -0.960008562722E+03   -0.48099E+03   -0.44655E+03 92608   0.346E+02
DAV:   5    -0.100457542650E+04   -0.44567E+02   -0.41674E+02 97032   0.111E+02
DAV:   6    -0.100778032694E+04   -0.32049E+01   -0.30196E+01 96936   0.248E+01    0.162E+02
DAV:   7    -0.804088276053E+03    0.20369E+03   -0.87849E+01 87800   0.463E+01    0.112E+02
DAV:   8    -0.814317570916E+03   -0.10229E+02   -0.62644E+01 94560   0.364E+01    0.880E+01
DAV:   9    -0.812107464256E+03    0.22101E+01   -0.51576E+00 91344   0.123E+01    0.756E+01
DAV:  10    -0.810322270243E+03    0.17852E+01   -0.78535E+00 91536   0.154E+01    0.347E+01
DAV:  11    -0.811488032765E+03   -0.11658E+01   -0.24002E+00 93352   0.922E+00    0.177E+01
DAV:  12    -0.810791480404E+03    0.69655E+00   -0.78852E-01 93088   0.571E+00    0.541E+00
DAV:  13    -0.810803028279E+03   -0.11548E-01   -0.47229E-01 93536   0.270E+00    0.326E+00
DAV:  14    -0.810836388149E+03   -0.33360E-01   -0.82787E-02 93160   0.148E+00    0.171E+00
DAV:  15    -0.810840216150E+03   -0.38280E-02   -0.17834E-02 93680   0.719E-01    0.122E+00
DAV:  16    -0.810837955087E+03    0.22611E-02   -0.12856E-02 93496   0.566E-01    0.520E-01
DAV:  17    -0.810838941704E+03   -0.98662E-03   -0.25059E-03 88640   0.223E-01    0.259E-01
DAV:  18    -0.810839289428E+03   -0.34772E-03   -0.60836E-04 91832   0.103E-01    0.147E-01
DAV:  19    -0.810839365833E+03   -0.76406E-04   -0.13149E-04 74320   0.508E-02    0.900E-02
DAV:  20    -0.810839399660E+03   -0.33827E-04   -0.11534E-04 59504   0.408E-02    0.464E-02
DAV:  21    -0.810839420639E+03   -0.20979E-04   -0.51890E-05 46928   0.275E-02    0.381E-02
DAV:  22    -0.810839440202E+03   -0.19564E-04   -0.85388E-05 52592   0.277E-02    0.237E-02
DAV:  23    -0.810839449118E+03   -0.89153E-05   -0.42514E-05 40120   0.219E-02
   1 F= -.81083945E+03 E0= -.81082844E+03  d E =-.220183E-01  mag=     0.2334

Ir2Pb2O7, as DFT relaxed it:
Fd-3m (origin choice 1); a 10.245, b 10.245, c 10.245, α 90.0, β 90.0, γ 90.0
Ir 16d 0.375 0.625 0.375
Pb 16c 0.375 0.125 0.375
O 48f 0.205 0.000 0.500
O 8a 0.250 0.250 0.250
Ir has 6 O at 1.99 Å; Pb has 8 O at 2.22–2.51 Å.

The relaxation of Ir2Pb2O7 on the coarser k-mesh, printed by the script:
step   energy/eV  volume/Å³  force/(eV/Å)  pressure/GPa  cycles
   1  -538.62596    273.393        0.1425        -2.625       9
   2  -538.68621     268.75         0.011        -0.216      13
   3  -538.81981     268.75        0.0864        -0.305      10
   4  -538.82469    268.848        0.0084          0.07      14

VASP's OSZICAR for Ir2Pb2O7, on the final 4×4×4 k-mesh:
       N       E                     dE             d eps       ncg     rms          rms(c)
DAV:   1    -0.538866088221E+03   -0.53887E+03   -0.41187E+00  3072   0.162E+01    0.644E+00
DAV:   2    -0.538844397177E+03    0.21691E-01   -0.50260E-01  3544   0.704E+00    0.635E+00
DAV:   3    -0.538821082069E+03    0.23315E-01   -0.15384E-01  3808   0.254E+00    0.533E+00
DAV:   4    -0.538826588424E+03   -0.55064E-02   -0.39463E-02  3720   0.126E+00    0.131E+00
DAV:   5    -0.538825253053E+03    0.13354E-02   -0.97926E-03  3864   0.830E-01    0.354E-01
DAV:   6    -0.538824699043E+03    0.55401E-03   -0.14799E-03  3536   0.291E-01    0.415E-01
DAV:   7    -0.538824699384E+03   -0.34112E-06   -0.18938E-04  3536   0.747E-02    0.190E-01
DAV:   8    -0.538824695321E+03    0.40630E-05   -0.20258E-05  2184   0.473E-02
   1 F= -.53882470E+03 E0= -.53882470E+03  d E =-.480632E-09

PbO2, as DFT relaxed it:
P42/mnm; a 4.964, b 4.964, c 3.413, α 90.0, β 90.0, γ 90.0
Pb 2a 0.000 0.000 0.000
O 4f 0.307 0.307 0.000
Pb has 6 O at 2.16–2.18 Å.

The relaxation of PbO2 on the coarser k-mesh, printed by the script:
step   energy/eV  volume/Å³  force/(eV/Å)  pressure/GPa  cycles
   1  -140.24211     85.017        0.0891         -1.02       9
   2  -140.24897     84.122        0.0162         0.037      10

VASP's OSZICAR for PbO2, on the final 7×5×5 k-mesh:
       N       E                     dE             d eps       ncg     rms          rms(c)
DAV:   1    -0.140243327416E+03   -0.14024E+03   -0.12698E+00  3360   0.169E+01    0.930E-01
DAV:   2    -0.140243872630E+03   -0.54521E-03   -0.63475E-02  4072   0.312E+00    0.488E-01
DAV:   3    -0.140244463064E+03   -0.59043E-03   -0.38542E-03  3472   0.813E-01    0.128E-01
DAV:   4    -0.140244632277E+03   -0.16921E-03   -0.42183E-04  3864   0.206E-01    0.272E-02
DAV:   5    -0.140244623292E+03    0.89850E-05   -0.53127E-05  3728   0.153E-01    0.839E-03
DAV:   6    -0.140244625645E+03   -0.23534E-05   -0.41159E-06  2448   0.214E-02    0.327E-03
DAV:   7    -0.140244624386E+03    0.12592E-05   -0.84931E-07  1736   0.114E-02
   1 F= -.14024462E+03 E0= -.14024462E+03  d E =-.158590E-05

IrO2, as DFT relaxed it:
P42/mnm; a 4.474, b 4.474, c 3.161, α 90.0, β 90.0, γ 90.0
Ir 2a 0.500 0.500 0.500
O 4f 0.691 0.691 0.000
Ir has 6 O at 1.95–1.99 Å.

The relaxation of IrO2 on the coarser k-mesh, printed by the script:
step   energy/eV  volume/Å³  force/(eV/Å)  pressure/GPa  cycles
   1  -134.26151     63.982        0.1291        -3.195      30
   2  -134.26945     63.284        0.0069         0.023      11

VASP's OSZICAR for IrO2, on the final 11×8×8 k-mesh:
       N       E                     dE             d eps       ncg     rms          rms(c)
DAV:   1     0.747653878862E+03    0.74765E+03   -0.39004E+04 15968   0.165E+03
DAV:   2    -0.108244990824E+03   -0.85590E+03   -0.78937E+03 20520   0.787E+02
DAV:   3    -0.168968589591E+03   -0.60724E+02   -0.58565E+02 23240   0.205E+02
DAV:   4    -0.170697265900E+03   -0.17287E+01   -0.17150E+01 21480   0.395E+01
DAV:   5    -0.170749073730E+03   -0.51808E-01   -0.51744E-01 21992   0.757E+00
DAV:   6    -0.170750761435E+03   -0.16877E-02   -0.16868E-02 22216   0.125E+00    0.961E+01
DAV:   7    -0.133854853542E+03    0.36896E+02   -0.11362E+01 19332   0.220E+01    0.634E+01
DAV:   8    -0.134528466793E+03   -0.67361E+00   -0.10607E+01 23800   0.320E+01    0.434E+01
DAV:   9    -0.134899418263E+03   -0.37095E+00   -0.84269E-01 20792   0.647E+00    0.468E+01
DAV:  10    -0.134568228604E+03    0.33119E+00   -0.28035E-01 22896   0.674E+00    0.370E+01
DAV:  11    -0.134144566591E+03    0.42366E+00   -0.89941E-01 23360   0.114E+01    0.222E+01
DAV:  12    -0.134270328087E+03   -0.12576E+00   -0.11789E-01 17668   0.257E+00    0.115E+01
DAV:  13    -0.134281623816E+03   -0.11296E-01   -0.43063E-02 23108   0.229E+00    0.600E+00
DAV:  14    -0.134280180006E+03    0.14438E-02   -0.11808E-02 23372   0.830E-01    0.353E+00
DAV:  15    -0.134282714175E+03   -0.25342E-02   -0.25483E-03 22232   0.543E-01    0.475E+00
DAV:  16    -0.134284834267E+03   -0.21201E-02   -0.17892E-03 21080   0.411E-01    0.152E+00
DAV:  17    -0.134285180102E+03   -0.34583E-03   -0.35537E-04 21396   0.165E-01    0.258E-01
DAV:  18    -0.134285260196E+03   -0.80095E-04   -0.20379E-04 22832   0.125E-01    0.460E-01
DAV:  19    -0.134285469271E+03   -0.20907E-03   -0.35858E-04 21788   0.166E-01    0.204E-01
DAV:  20    -0.134285507321E+03   -0.38049E-04   -0.31524E-05 18564   0.453E-02    0.637E-02
DAV:  21    -0.134285514848E+03   -0.75276E-05   -0.19853E-05 23184   0.409E-02    0.492E-02
DAV:  22    -0.134285517784E+03   -0.29356E-05   -0.37482E-06 10484   0.216E-02    0.326E-02
DAV:  23    -0.134285519101E+03   -0.13172E-05   -0.37721E-06 11384   0.173E-02
   1 F= -.13428552E+03 E0= -.13427856E+03  d E =-.139256E-01  mag=    -0.0013

O, as DFT relaxed it:
C2/m; a 5.628, b 3.272, c 4.215, α 90.0, β 121.6, γ 90.0
O 4i 0.521 0.500 0.156
O–O contacts of 1.21 Å.

The relaxation of O on the coarser k-mesh, printed by the script:
step  energy/eV  volume/Å³  force/(eV/Å)  pressure/GPa  cycles
   1    -11.602     37.096        1.6861          -3.3      19
   2   -11.6032     36.359        1.6812        -3.323      12
   3   -11.6108     32.084        1.4125         -2.62      13
   4  -11.61164     31.813        1.3278         3.004      12
   5  -11.62405     36.474        0.3525        -0.935      14
   6  -11.62739     34.811        0.1658        -0.515      12
   7  -11.62689     31.366        0.0635          0.44      13
   8  -11.63092     33.064        0.2554        -0.515      13
   9  -11.63252     32.194          0.31        -0.506      11
  10  -11.63317      32.34        0.2846         0.635      12
  11  -11.63546     32.888        0.1296        -0.302      12
  12  -11.63578     32.996        0.1049        -0.259      11
  13  -11.63597     33.188        0.0408        -0.013      12
  14  -11.63599     33.132        0.0681        -0.212      12
  15  -11.63602     33.067        0.0033        -0.077      12

VASP's OSZICAR for O, on the final 13×12×9 k-mesh:
       N       E                     dE             d eps       ncg     rms          rms(c)
DAV:   1     0.924235187546E+02    0.92424E+02   -0.59968E+03 53452   0.733E+02
DAV:   2    -0.907791549631E+01   -0.10150E+03   -0.86574E+02 66642   0.289E+02
DAV:   3    -0.157691580353E+02   -0.66912E+01   -0.65895E+01 77135   0.691E+01
DAV:   4    -0.158821616989E+02   -0.11300E+00   -0.11291E+00 70098   0.115E+01
DAV:   5    -0.158847937027E+02   -0.26320E-02   -0.26316E-02 74327   0.192E+00
DAV:   6    -0.158848735420E+02   -0.79839E-04   -0.79832E-04 71868   0.349E-01    0.607E+00
DAV:   7    -0.115517171239E+02    0.43332E+01   -0.76151E-01 62070   0.124E+01    0.411E+00
DAV:   8    -0.116418191329E+02   -0.90102E-01   -0.29687E-01 72993   0.553E+00    0.193E+00
DAV:   9    -0.116138669820E+02    0.27952E-01   -0.87754E-02 82262   0.281E+00    0.983E-01
DAV:  10    -0.116348087841E+02   -0.20942E-01   -0.29323E-02 63256   0.196E+00    0.320E-01
DAV:  11    -0.116356508221E+02   -0.84204E-03   -0.21245E-03 70067   0.524E-01    0.127E-01
DAV:  12    -0.116357506184E+02   -0.99796E-04   -0.32597E-04 62289   0.226E-01    0.687E-02
DAV:  13    -0.116358714025E+02   -0.12078E-03   -0.10593E-04 60684   0.107E-01    0.123E-02
DAV:  14    -0.116358758479E+02   -0.44454E-05   -0.63748E-06 76452   0.201E-02    0.783E-03
DAV:  15    -0.116358775286E+02   -0.16807E-05   -0.58867E-06 61994   0.245E-02    0.395E-03
DAV:  16    -0.116358774535E+02    0.75158E-07   -0.82432E-07 63200   0.829E-03
   1 F= -.11635877E+02 E0= -.11635877E+02  d E =-.857000E-19  mag=     2.0000

PbO, as DFT relaxed it:
P4/nmm (origin choice 1); a 3.985, b 3.985, c 5.025, α 90.0, β 90.0, γ 90.0
Pb 2c 0.500 0.000 0.236
O 2a 0.500 0.500 0.000
Pb has 4 O at 2.32 Å.

The relaxation of PbO on the coarser k-mesh, printed by the script:
step   energy/eV  volume/Å³  force/(eV/Å)  pressure/GPa  cycles
   1  -127.69711     84.921        0.1228        -0.824       8
   2   -127.7068     83.228        0.1306        -0.402      10
   3  -127.71627     79.609        0.0481         0.247      10
   4  -127.71657     79.813        0.0018         0.007      11

VASP's OSZICAR for PbO, on the final 6×6×5 k-mesh:
       N       E                     dE             d eps       ncg     rms          rms(c)
DAV:   1    -0.127782765926E+03   -0.12778E+03   -0.16720E+00  4128   0.115E+01    0.154E+00
DAV:   2    -0.127721828165E+03    0.60938E-01   -0.56727E-01  5248   0.476E+00    0.696E-01
DAV:   3    -0.127719608895E+03    0.22193E-02   -0.31322E-02  4032   0.145E+00    0.335E-01
DAV:   4    -0.127719691558E+03   -0.82663E-04   -0.67646E-03  4784   0.773E-01    0.940E-02
DAV:   5    -0.127719535563E+03    0.15600E-03   -0.10456E-03  4816   0.357E-01    0.335E-02
DAV:   6    -0.127719552171E+03   -0.16609E-04   -0.11076E-04  4112   0.795E-02    0.119E-02
DAV:   7    -0.127719550928E+03    0.12431E-05   -0.59169E-06  4224   0.252E-02    0.138E-03
DAV:   8    -0.127719551573E+03   -0.64425E-06   -0.41376E-07  2656   0.421E-03
   1 F= -.12771955E+03 E0= -.12771955E+03  d E =-.124709E-24

The lowest states of the two searches for Ga2Ir3Pb3O13, in the potential:
group  atoms  Å³/atom  meV/atom
P1        42    12.26       0.0
P1        42    12.26       0.0
P1        21    12.35       0.1
P1        21    12.35       0.1
P1        63    12.32       4.9
P1        63    12.32       4.9
P1        42    12.23       5.7
P1        42    12.23       5.7
Cm        63    12.22       7.4
P1        42    12.37       7.5
P1        63    12.24       7.5
P1        42    12.27       7.6

The lowest of them:
P1; a 6.957, b 7.185, c 10.298, α 89.8, β 89.5, γ 89.5
Ga 0.025 0.993 0.511
Ga 0.471 0.079 0.010
Ga 0.526 0.494 0.016
Ga 0.000 0.574 0.553
Ir 0.987 0.993 0.025
Ir 0.736 0.240 0.270
Ir 0.742 0.734 0.273
Ir 0.489 0.495 0.529
Ir 0.236 0.746 0.775
Ir 0.235 0.240 0.768
Pb 0.260 0.758 0.266
Pb 0.543 0.993 0.513
Pb 0.218 0.265 0.299
Pb 0.761 0.257 0.762
Pb 0.030 0.490 0.032
Pb 0.711 0.761 0.801
O 0.928 0.772 0.416
O 0.535 0.294 0.402
O 0.262 0.997 0.420
O 0.254 0.994 0.097
O 0.540 0.694 0.404
O 0.925 0.188 0.402
O 0.041 0.184 0.638
O 0.433 0.704 0.646
O 0.633 0.987 0.292
O 0.715 0.994 0.959
O 0.439 0.288 0.647
O 0.042 0.803 0.640
O 0.345 0.994 0.806
O 0.417 0.296 0.911
O 0.032 0.788 0.902
O 0.762 0.494 0.925
O 0.756 0.494 0.603
O 0.034 0.200 0.899
O 0.425 0.686 0.908
O 0.545 0.683 0.145
O 0.935 0.195 0.141
O 0.123 0.496 0.740
O 0.220 0.498 0.461
O 0.944 0.791 0.148
O 0.539 0.280 0.133
O 0.846 0.486 0.249
Ga has 4 or 5 O at 1.85–2.18 Å; Ir has 6 O at 1.92–2.01 Å; Pb has 5 to 7 O at 2.17–2.79 Å.

The lowest states of the two searches for Ga2Ir3Pb3O11, in the potential:
group  atoms  Å³/atom  meV/atom
Cm        19    12.69       0.0
P1        19    12.60       3.8
P1        38    14.25      15.4
P1        38    13.52      17.7
P1        38    14.10      17.7
Cm        19    12.57      18.5
P1        38    13.48      19.0
P1        38    13.63      20.1
P1        38    13.51      20.3
P-1       38    13.28      22.2
P1        38    13.30      22.9
P1        38    13.27      23.3

The lowest of them:
Cm; a 13.338, b 3.195, c 11.462, α 90.0, β 99.3, γ 90.0
Ga 2a 0.832 0.000 0.537
Ga 2a 0.930 0.000 0.284
Ir 2a 0.537 0.000 0.055
Ir 2a 0.704 0.500 0.283
Ir 2a 0.841 0.500 0.768
Pb 2a 0.581 0.000 0.495
Pb 2a 0.587 0.500 0.783
Pb 2a 0.802 0.000 0.019
O 2a 0.902 0.500 0.943
O 2a 0.914 0.000 0.707
O 2a 0.733 0.000 0.394
O 2a 0.973 0.000 0.127
O 2a 0.779 0.500 0.593
O 2a 0.853 0.500 0.245
O 2a 0.939 0.000 0.457
O 2a 0.573 0.500 0.345
O 2a 0.598 0.500 0.979
O 2a 0.665 0.000 0.175
O 2a 0.760 0.000 0.812
Ga has 5 O at 1.82–2.09 Å; Ir has 6 O at 1.98–2.10 Å; Pb has 2 or 5 O at 2.23–2.76 Å.

The lowest states of the two searches for GaIr3Pb4O14, in the potential:
group  atoms  Å³/atom  meV/atom
Cm        44    11.86       0.0
C2/m      44    11.83       0.4
C2/c      44    11.83       1.4
P1        44    11.86       2.0
Cm        44    11.83       2.3
R-3m      22    11.82       3.3
R-3m      22    11.82       3.3
C2/m      44    12.00       8.8
P1        44    12.08      10.7
P1        44    12.13      15.1
Pm        44    12.10      16.7
P1        44    11.99      17.5

The lowest of them:
Cm; a 12.454, b 7.159, c 12.432, α 90.0, β 109.6, γ 90.0
Ga 4b 0.250 0.749 0.000
Ir 4b 0.251 0.750 0.501
Ir 2a 0.252 0.000 0.253
Ir 2a 0.501 0.000 0.501
Ir 2a 0.751 0.000 0.749
Ir 2a 0.002 0.000 0.001
Pb 4b 0.502 0.750 0.250
Pb 4b 0.507 0.750 0.759
Pb 2a 0.495 0.500 0.500
Pb 2a 0.251 0.500 0.230
Pb 2a 0.981 0.500 0.000
Pb 2a 0.749 0.500 0.750
O 2a 0.567 0.000 0.180
O 2a 0.435 0.500 0.310
O 2a 0.086 0.000 0.167
O 4b 0.586 0.793 0.461
O 4b 0.293 0.794 0.169
O 2a 0.418 0.000 0.335
O 4b 0.421 0.711 0.042
O 4b 0.210 0.210 0.334
O 2a 0.789 0.500 0.963
O 4b 0.794 0.208 0.666
O 4b 0.582 0.711 0.959
O 2a 0.709 0.500 0.539
O 4b 0.710 0.792 0.831
O 4b 0.417 0.793 0.542
O 2a 0.562 0.500 0.690
O 2a 0.439 0.000 0.820
O 2a 0.584 0.000 0.667
O 2a 0.418 0.500 0.834
O 2a 0.293 0.500 0.460
O 2a 0.222 0.500 0.042
Ga has 6 O at 1.92–2.03 Å; Ir has 6 O at 1.96–1.99 Å; Pb has 5 to 8 O at 2.12–2.59 Å.

The lowest states of the two searches for GaIr3Pb4O12, in the potential:
group  atoms  Å³/atom  meV/atom
P1        40    13.39       0.0
Pm        40    12.92       1.3
P1        20    13.36       2.7
P1        40    13.57       5.2
P1        20    13.61       5.4
P1        40    13.66       6.8
P1        20    13.41       7.3
Cm        20    12.98       7.6
P-1       20    12.38       8.0
P-1       20    12.38       9.0
Pm        20    12.84      10.6
C2/m      20    12.39      11.4

The lowest of them:
P1; a 5.303, b 9.844, c 11.379, α 115.6, β 91.0, γ 90.0
Ga 0.960 0.258 0.522
Ga 0.096 0.135 0.761
Ir 0.447 0.513 0.522
Ir 0.614 0.879 0.762
Ir 0.114 0.630 0.761
Ir 0.949 0.761 0.522
Ir 0.446 0.010 0.525
Ir 0.615 0.379 0.753
Pb 0.005 0.399 0.283
Pb 0.509 0.624 0.282
Pb 0.552 0.733 0.000
Pb 0.053 0.509 0.997
Pb 0.004 0.914 0.288
Pb 0.516 0.125 0.289
Pb 0.547 0.229 0.992
Pb 0.061 0.018 0.995
O 0.401 0.358 0.341
O 0.251 0.632 0.452
O 0.665 0.905 0.942
O 0.161 0.784 0.944
O 0.747 0.572 0.450
O 0.898 0.234 0.346
O 0.928 0.759 0.697
O 0.811 0.569 0.828
O 0.131 0.458 0.583
O 0.631 0.383 0.582
O 0.315 0.512 0.830
O 0.427 0.687 0.698
O 0.393 0.854 0.344
O 0.245 0.125 0.452
O 0.663 0.404 0.935
O 0.165 0.282 0.936
O 0.734 0.071 0.450
O 0.899 0.734 0.341
O 0.931 0.263 0.692
O 0.818 0.066 0.831
O 0.136 0.955 0.590
O 0.636 0.880 0.586
O 0.325 0.013 0.831
O 0.431 0.189 0.695
Ga has 6 O at 1.92–2.08 Å; Ir has 6 O at 1.94–2.02 Å; Pb has 3 or 4 O at 2.12–2.52 Å.

The lowest states of the two searches for GaIr4Pb3O13, in the potential:
group  atoms  Å³/atom  meV/atom
P1        42    12.00       0.0
P1        42    12.33       6.4
P1        42    12.32       6.6
P1        42    12.32       6.6
P1        42    12.30       9.0
P1        42    12.30       9.0
P1        42    12.32       9.3
P1        42    12.32       9.3
P1        42    12.28       9.5
P1        42    12.31       9.7
P1        42    12.31       9.7
C2/m      42    11.78       9.8

The lowest of them:
P1; a 7.112, b 7.125, c 12.090, α 92.1, β 105.2, γ 119.6
Ga 0.711 0.865 0.868
Ga 0.242 0.371 0.874
Ir 0.244 0.635 0.632
Ir 0.250 0.135 0.642
Ir 0.752 0.635 0.641
Ir 0.247 0.890 0.895
Ir 0.254 0.082 0.096
Ir 0.257 0.594 0.115
Ir 0.765 0.104 0.118
Ir 0.256 0.365 0.379
Pb 0.753 0.374 0.880
Pb 0.754 0.127 0.637
Pb 0.760 0.858 0.376
Pb 0.744 0.365 0.369
Pb 0.242 0.866 0.368
Pb 0.738 0.614 0.105
O 0.325 0.920 0.589
O 0.912 0.746 0.817
O 0.917 0.510 0.594
O 0.312 0.148 0.819
O 0.919 0.923 0.597
O 0.341 0.765 0.788
O 0.173 0.355 0.692
O 0.584 0.021 0.955
O 0.582 0.760 0.685
O 0.178 0.606 0.948
O 0.580 0.344 0.680
O 0.911 0.160 0.839
O 0.564 0.588 0.914
O 0.318 0.367 0.048
O 0.931 0.190 0.288
O 0.920 0.971 0.048
O 0.339 0.598 0.286
O 0.936 0.392 0.084
O 0.333 0.196 0.290
O 0.188 0.816 0.155
O 0.581 0.540 0.471
O 0.581 0.211 0.157
O 0.178 0.135 0.472
O 0.586 0.811 0.154
O 0.171 0.522 0.468
O 0.621 0.048 0.430
Ga has 6 or 7 O at 1.92–2.27 Å; Ir has 5 or 6 O at 1.86–2.28 Å; Pb has 7 or 8 O at 2.20–2.69 Å.

The lowest of them:
P-1; a 6.253, b 8.900, c 9.660, α 70.1, β 74.8, γ 80.0
Ir 2i 0.055 0.674 0.265
Ir 2i 0.845 0.291 0.397
Ir 2i 0.556 0.672 0.263
Ir 2i 0.345 0.286 0.411
Pb 2i 0.240 0.891 0.904
Pb 2i 0.770 0.578 0.939
Pb 2i 0.215 0.001 0.304
O 2i 0.581 0.435 0.341
O 2i 0.957 0.096 0.826
O 2i 0.904 0.859 0.525
O 2i 0.611 0.144 0.468
O 2i 0.360 0.659 0.134
O 2i 0.135 0.343 0.868
O 2i 0.250 0.691 0.392
O 2i 0.037 0.756 0.792
O 2i 0.086 0.435 0.341
O 2i 0.470 0.098 0.821
O 2i 0.750 0.678 0.392
O 2i 0.580 0.771 0.778
Ir has 6 O at 1.92–2.03 Å; Pb has 4 to 8 O at 2.23–2.65 Å.

The lowest states of the two searches for Ir3Pb3O11, in the potential:
group  atoms  Å³/atom  meV/atom
P-1       34    11.74       0.0
P-1       34    11.74       0.0
P-1       34    11.84       8.0
P1        34    11.73      10.1
P1        34    11.73      10.1
P1        34    11.86      15.0
P1        34    11.92      18.3
P1        34    11.92      18.3
P1        34    11.81      19.0
P-1       34    11.85      21.7
P1        34    11.90      23.6
P1        34    11.90      23.6

The lowest of them:
P-1; a 6.272, b 7.113, c 9.681, α 79.6, β 75.9, γ 73.8
Ir 2i 0.527 0.315 0.175
Ir 1f 0.500 0.000 0.500
Ir 2i 0.994 0.850 0.658
Ir 1h 0.500 0.500 0.500
Pb 2i 0.516 0.819 0.177
Pb 2i 0.015 0.647 0.345
Pb 1a 0.000 0.000 0.000
Pb 1c 0.000 0.500 0.000
O 2i 0.151 0.923 0.235
O 2i 0.824 0.651 0.788
O 2i 0.838 0.954 0.479
O 2i 0.171 0.621 0.555
O 2i 0.385 0.887 0.961
O 2i 0.427 0.517 0.312
O 2i 0.142 0.765 0.829
O 2i 0.902 0.740 0.129
O 2i 0.629 0.540 0.056
O 2i 0.590 0.745 0.419
O 2i 0.503 0.082 0.302
Ir has 6 O at 1.89–2.12 Å; Pb has 8 O at 2.16–2.59 Å.

The lowest states of the two searches for Ir2PbO6, in the potential:
group   atoms  Å³/atom  meV/atom
P21/c      18    11.45       0.0
P21/c      18    11.45       0.0
Pmn21      18    11.49      10.4
Pmn21      18    11.49      10.4
P-421m     18    11.47      12.2
P-421m     18    11.47      12.2
P21        18    11.47      16.6
P21        18    11.47      16.6
P1         27    11.63      20.3
C2/m       18    11.51      27.0
C2/m       18    11.52      27.0
Cm         18    11.49      28.4

The lowest of them:
P21/c; a 8.014, b 4.638, c 5.546, α 90.0, β 90.2, γ 90.0
Ir 4e 0.844 0.497 0.331
Pb 2d 0.500 0.500 0.000
O 4e 0.387 0.147 0.178
O 4e 0.753 0.194 0.538
O 4e 0.068 0.314 0.369
Ir has 6 O at 1.96–2.00 Å; Pb has 6 O at 2.11–2.23 Å.
